# HSE06 in a strained film for S1: Se4Si3Cl4

Its self-consistent runs, the preliminary ones and those for corrections included. Energies and band edges depend on the cutoff and k-points, and different programs and functionals share no zero. A gap that is reported also takes in k-points off these meshes
| Program | Functional | Cutoff (eV) | Cell | Å³/atom | k-points | Energy (eV) | Band edges on its mesh (eV) | Pressure (GPa) | Largest force (eV/Å) |
| --- | --- | --- | --- | --- | --- | --- | --- | --- | --- |
| Our DFT code | r2scan+rvv10 | 500 | Si6Se8Cl8 | 27.720 | 31 | −56329.35864 | 3.1428 6.0956 | −0.063 | 0.0020 |
| Our DFT code | r2scan+rvv10 | 500 | Si6Se8Cl8 | 27.999 | 31 | −56329.35003 | 3.0178 5.9714 | −0.236 | 0.0021 |
| Our DFT code | r2scan+rvv10 | 500 | Si6Se8Cl8 | 27.999 | 31 | −56329.35072 | 3.0339 6.0152 | −0.164 | 0.0023 |
| Our DFT code | r2scan+rvv10 | 500 | Si6Se8Cl8 | 27.999 | 31 | −56329.35410 | 3.0449 6.0038 | −0.140 | 0.0004 |
| Our DFT code | r2scan+rvv10 | 500 | Si6Se8Cl8 | 27.720 | 31 | −56329.35574 | 3.1419 6.0980 | −0.057 | 0.0007 |
| Our DFT code | r2scan+rvv10 | 500 | Si6Se8Cl8 | 27.720 | 31 | −56329.35839 | 3.1419 6.0940 | −0.068 | 0.0016 |
| Our DFT code | r2scan+rvv10 | 500 | Si6Se8Cl8 | 27.720 | 31 | −56329.35304 | 3.1461 6.0993 | −0.059 | 0.0004 |
| Our DFT code | r2scan+rvv10 | 500 | Si6Se8Cl8 | 27.508 | 31 | −56329.35762 | 3.2385 6.1789 | 0.066 | 0.0004 |
| Our DFT code | r2scan+rvv10 | 500 | Si6Se8Cl8 | 27.935 | 31 | −56329.35246 | 3.0489 6.0143 | −0.182 | 0.0018 |
| Our DFT code | r2scan+rvv10 | 500 | Si6Se8Cl8 | 27.503 | 31 | −56329.35765 | 3.2404 6.1807 | 0.068 | 0.0004 |
| Our DFT code | r2scan+rvv10 | 500 | Si6Se8Cl8 | 27.940 | 31 | −56329.35244 | 3.0470 6.0126 | −0.184 | 0.0018 |
| Our DFT code | hse06 | 500 | Si6Se8Cl8 | 27.720 | 6 | −56241.76103 | 2.7467 6.3768 |  |  |
| Our DFT code | r2scan+rvv10 | 500 | Si6Se8Cl8 | 27.503 | 10 | −56329.35695 | 3.2138 6.1820 |  |  |
| Our DFT code | r2scan+rvv10 | 500 | Si6Se8Cl8 | 27.720 | 10 | −56329.35802 | 3.1170 6.0970 |  |  |
| Our DFT code | r2scan+rvv10 | 500 | Si6Se8Cl8 | 27.940 | 10 | −56329.35187 | 3.0221 6.0140 |  |  |
| Our DFT code | hse06 | 500 | Si6Se8Cl8 | 27.503 | 6 | −56241.72696 | 2.8614 6.4284 |  |  |
| Our DFT code | hse06 | 500 | Si6Se8Cl8 | 27.720 | 6 | −56241.76178 | 2.7480 6.3464 |  |  |
| Our DFT code | hse06 | 500 | Si6Se8Cl8 | 27.940 | 6 | −56241.78995 | 2.6465 6.2664 |  |  |
